# Carrier masses: LuTa3SeBr22, polymorph S6

The nominal charges in LuTa3SeBr22 are Lu +3, Ta +5, Se +4 and Br -1.

Band edges (VASP, r²SCAN without spin–orbit coupling; interpolated by BoltzTraP2)
| State | Share that it stands for at 300 K | k-points | Valence top (eV) | Conduction bottom (eV) | Gap (eV) | Fit's miss at held-out points (meV) |
| --- | --- | --- | --- | --- | --- | --- |
| S6 | 1.00 | 75 | −0.147 | 1.844 | 1.991 | 1.6 |

Effective masses at 300 K and a net doping of 10¹⁷ per cm³, in mₑ (BoltzTraP2; the conductivity mass is the harmonic mean of three perpendicular axes; k and [u v w], a lattice direction within 8°, refer to the cell that was run, which may be oblique and unlike the conventional one, and directions in round brackets are Cartesian in its frame; ± is the largest change with a tenth of the k-points left out)
| State | Carriers | Edge's character in the run that relaxed the cell | Edge at k | Valleys there, with spin | Band's width (eV) | Conductivity mass | Lightest | Heaviest | Density-of-states mass |
| --- | --- | --- | --- | --- | --- | --- | --- | --- | --- |
| S6 | holes | Br p 100% | (0.167, −0.417, 0.25), in a valley that is flat to 9 meV as far as (0, 0.5, 0) | 2 | 0.12 | 6.82 ± 0.12 | 3.2 along [−1 1 0] | over 30 along [0 0 1] | 6.4 |
| S6 | electrons | Se p 47%, Br p 45% | (0, 0.5, 0) | 2 | 0.31 | 2.17 ± 0.01 | 0.88 along [1 −1 0] | over 30 along [0 0 1] | 2.4 |

The undoped crystal, with the gap for atoms at rest widened by 1.36 eV, as the dielectric-dependent hybrid of r²SCAN widens it
| State | T (K) | Gap (eV) | N_c (per cm³) | N_v (per cm³) | Carriers of each kind (per cm³) |
| --- | --- | --- | --- | --- | --- |
| S6 | 300 | 3.35 | 9.4×10¹⁹ | 4.1×10²⁰ | 1.5×10⁻⁸ |
| S6 | 600 | 3.35 | 2.2×10²⁰ | 1.3×10²¹ | 4.7×10⁶ |
| S6 | 900 | 3.35 | 3.9×10²⁰ | 2.5×10²¹ | 4.2×10¹¹ |

No mobility from the Boltzmann equation
For holes: The holes' conductivity mass is over 3 electron masses, so they would go only about an atomic spacing between collisions, and band transport doesn't describe them.
For electrons: It would need the static permittivity and the elastic constants of this cell from DFT.

Wall time and hardware
VASP, r²SCAN, the density and the bands at 75 k-points, with their fit; 27 atoms; 2256 s on 16 CPUs (AMD EPYC)
BoltzTraP2, four fits of the bands with their transport sums; 27 atoms; 19 s on 4 CPUs (AMD EPYC)
BoltzTraP2, one fit with the sums for the Hall factor; 27 atoms; 14 s on 16 CPUs (AMD EPYC)
